# Adsorption in HSE06 for F1-1: BaMgZnCd2O5

Its self-consistent runs, the preliminary ones and those for corrections included. Energies and band edges depend on the cutoff and k-points, and different programs and functionals share no zero. A gap that is reported also takes in k-points off these meshes
| Program | Functional | Cutoff (eV) | Cell | Å³/atom | k-points | Energy (eV) | Band edges on its mesh (eV) | Pressure (GPa) | Largest force (eV/Å) |
| --- | --- | --- | --- | --- | --- | --- | --- | --- | --- |
| Our DFT code | r2scan+rvv10 | 500 | Ba2Mg2Cd4Zn2O10 | 13.489 | 24 | −61187.29159 | 9.8094 10.9290 | −0.042 | 0.0826 |
| Our DFT code | r2scan+rvv10 | 500 | Ba2Mg2Cd4Zn2O10 | 13.478 | 24 | −61187.29322 | 9.8221 10.9363 | −0.000 | 0.0001 |
| Our DFT code | r2scan+rvv10 | 500 | Ba2Mg2Cd4Zn2O10 | 13.478 | 68 | −61187.29347 | 9.8347 10.9363 | 0.000 | 0.0003 |
| Our DFT code | r2scan+rvv10 | 500 | Cd4O10Ba2Mg2Zn2 | 24.465 | 9 | −61184.87165 | 3.3306 4.2050 | −0.479 | 0.0137 |
| Our DFT code | r2scan+rvv10 (spin) | 500 | Cd8O20Ba4Mg4Zn4H1 | 23.869 | 5 | −122385.97120 |  | −0.325 | 0.4635 |
| Our DFT code | r2scan+rvv10 (spin) | 500 | Cd8O20Ba4Mg4Zn4H1 | 23.869 | 4 | −122385.90921 |  | −0.239 | 0.3958 |
| Our DFT code | r2scan+rvv10 (spin) | 500 | Cd8O20Ba4Mg4Zn4H1 | 23.869 | 4 | −122385.22541 |  | −0.709 | 0.6285 |
| Our DFT code | r2scan+rvv10 (spin) | 500 | Cd8O20Ba4Mg4Zn4H1 | 23.869 | 4 | −122384.38517 |  | −0.412 | 0.1752 |
| Our DFT code | r2scan+rvv10 (spin) | 500 | Cd8O20Ba4Mg4Zn4H1 | 23.869 | 5 | −122385.99955 |  | −0.423 | 0.1974 |
| Our DFT code | r2scan+rvv10 (spin) | 500 | Cd8O20Ba4Mg4Zn4H1 | 23.869 | 5 | −122385.99985 |  | −0.414 | 0.1937 |
| Our DFT code | r2scan+rvv10 (spin) | 500 | Cd8O20Ba4Mg4Zn4H1 | 23.869 | 5 | −122385.99994 |  | −0.418 | 0.2001 |
| Our DFT code | r2scan+rvv10 (spin) | 500 | Cd8O20Ba4Mg4Zn4H1 | 23.869 | 13 | −122386.04307 |  | −0.424 | 0.2424 |
| Our DFT code | r2scan+rvv10 | 500 | Cd8O20Ba4Mg4Zn4 | 24.465 | 9 | −122369.73931 | 3.3358 4.2056 | −0.476 | 0.0144 |
| Our DFT code | r2scan+rvv10 | 500 | Cd8O20Ba4Mg4Zn4 | 24.465 | 5 | −122369.72147 | 3.3425 4.2047 | −0.475 | 0.0178 |
| Our DFT code | r2scan+rvv10 | 500 | Cd8O20Ba4Mg4Zn4 | 24.465 | 4 | −122369.72148 | 3.3382 4.2067 | −0.473 | 0.0171 |
| Our DFT code | r2scan+rvv10 | 500 | H2 | 975.000 | 1 | −31.80139 | −10.7587 0.1264 | 0.000 | 0.0089 |
| Our DFT code | hse06+d4 (spin) | 420 | Cd8O20Ba4Mg4Zn4H1 | 23.869 | 5 | −122238.60756 |  |  | 0.3892 |
| Our DFT code | r2scan+rvv10 (spin) | 500 | Cd8O20Ba4Mg4Zn4H1 | 23.869 | 5 | −122385.75517 |  |  | 0.2758 |
| Our DFT code | r2scan+rvv10 (spin) | 500 | Cd8O20Ba4Mg4Zn4H1 | 23.869 | 13 | −122385.74723 |  |  | 0.2984 |
| Our DFT code | r2scan+rvv10 | 500 | Cd8O20Ba4Mg4Zn4 | 24.465 | 4 | −122369.72148 | 3.3382 4.2067 |  | 0.0171 |
| Our DFT code | r2scan+rvv10 | 500 | Cd8O20Ba4Mg4Zn4 | 24.465 | 9 | −122369.73931 | 3.3358 4.2056 |  | 0.0144 |
| Our DFT code | hse06+d4 | 420 | Cd8O20Ba4Mg4Zn4H1 | 23.869 | 5 | −122238.84384 |  |  | 0.2420 |
| Our DFT code | r2scan+rvv10 | 500 | Cd8O20Ba4Mg4Zn4H1 | 23.869 | 5 | −122385.99759 |  |  | 0.1944 |
| Our DFT code | r2scan+rvv10 | 500 | Cd8O20Ba4Mg4Zn4H1 | 23.869 | 13 | −122386.04307 |  |  | 0.2424 |
| Our DFT code | hse06+d4 | 420 | Cd8O20Ba4Mg4Zn4 | 24.465 | 4 | −122222.55909 | 2.7591 4.4661 |  | 0.1386 |
| Our DFT code | hse06+d4 | 420 | H2 | 975.000 | 1 | −31.79663 | −11.5705 −0.0797 |  | 0.1289 |

Further known sources of error: the slab's atoms that were held still.
